# A search for the full decomposition for F3-1: Ba5MgZnFeAgBr18

Its self-consistent runs, the preliminary ones and those for corrections included. Energies and band edges depend on the cutoff and k-points, and different programs and functionals share no zero
| Program | Functional | Cutoff (eV) | Cell | Å³/atom | k-points | Energy (eV) | Pressure (GPa) | Largest force (eV/Å) |
| --- | --- | --- | --- | --- | --- | --- | --- | --- |
| VASP | r2scan+rvv10 (spin) | 500 | Ag1Br1 | 24.320 | 10 | −32.67743 |  | 0.0000 |
| VASP | r2scan+rvv10 | 600 | Ag1Br1 | 23.739 | 8 | −32.68647 | 0.016 | 0.0000 |
| VASP | r2scan+rvv10 | 600 | Ag1Br1 | 23.739 | 22 | −32.70513 | −0.200 | 0.0000 |
| VASP | r2scan+rvv10 (spin) | 500 | Ba4Br8 | 34.482 | 6 | −244.60674 |  | 0.0300 |
| VASP | r2scan+rvv10 | 600 | Ba4Br8 | 33.643 | 6 | −244.63729 | 0.013 | 0.0059 |
| VASP | r2scan+rvv10 | 600 | Ba4Br8 | 33.643 | 16 | −244.64337 | 0.022 | 0.0074 |
| VASP | r2scan+rvv10 (spin) | 500 | Fe2Br6 | 29.284 | 5 | −114.13127 |  | 0.0897 |
| VASP | r2scan+rvv10 (spin) | 600 | Fe2Br6 | 27.336 | 4 | −114.30787 | 0.033 | 0.0112 |
| VASP | r2scan+rvv10 | 500 | Fe2Br6 | 27.336 | 5 | −110.55120 |  | 1.2291 |
| VASP | r2scan+rvv10 (spin) | 500 | Fe2Br6 | 27.336 | 5 | −114.18031 |  | 0.0159 |
| VASP | r2scan+rvv10 (spin) | 500 | Fe2Br6 | 27.336 | 5 | −114.19034 |  | 0.0582 |
| VASP | r2scan+rvv10 (spin) | 500 | Fe4Br12 | 27.336 | 4 | −228.40756 |  | 0.0180 |
| VASP | r2scan+rvv10 (spin) | 500 | Fe2Br6 | 27.336 | 8 | −114.18069 |  | 0.0163 |
| VASP | r2scan+rvv10 (spin) | 500 | Fe4Br12 | 27.336 | 4 | −228.37767 |  | 0.0575 |
| VASP | r2scan+rvv10 (spin) | 600 | Fe2Br6 | 27.336 | 19 | −114.31915 | −0.231 | 0.0645 |
| VASP | r2scan+rvv10 (spin) | 600 | Fe4Br12 | 27.336 | 10 | −228.66638 | −0.022 | 0.0185 |
| VASP | r2scan+rvv10 (spin) | 500 | Mg1Br2 | 27.920 | 12 | −35.28991 |  | 0.0003 |
| VASP | r2scan+rvv10 | 600 | Mg1Br2 | 26.528 | 9 | −35.29247 | −0.004 | 0.0008 |
| VASP | r2scan+rvv10 | 600 | Mg1Br2 | 26.528 | 38 | −35.30372 | −0.064 | 0.0058 |
| VASP | r2scan+rvv10 (spin) | 500 | Zn16Br32 | 32.265 | 3 | −602.11630 |  | 0.0382 |
| VASP | r2scan+rvv10 | 600 | Zn16Br32 | 28.784 | 3 | −602.57781 | 0.052 | 0.0067 |
| VASP | r2scan+rvv10 | 600 | Zn16Br32 | 28.818 | 3 | −602.57747 | 0.032 | 0.0030 |
| VASP | r2scan+rvv10 | 600 | Zn16Br32 | 28.818 | 5 | −602.65226 | 0.003 | 0.0087 |
| VASP | r2scan+rvv10 (spin) | 500 | Fe2Ag2Br8 | 33.514 | 6 | −179.39764 |  | 0.0682 |
| VASP | r2scan+rvv10 (spin) | 600 | Fe2Ag2Br8 | 31.454 | 4 | −179.61576 | 0.017 | 0.0034 |
| VASP | r2scan+rvv10 | 500 | Fe2Ag2Br8 | 31.454 | 6 | −173.67468 |  | 0.7981 |
| VASP | r2scan+rvv10 (spin) | 500 | Fe2Ag2Br8 | 31.454 | 6 | −179.46802 |  | 0.0121 |
| VASP | r2scan+rvv10 (spin) | 500 | Fe2Ag2Br8 | 31.454 | 6 | −179.49005 |  | 0.0080 |
| VASP | r2scan+rvv10 (spin) | 500 | Fe4Ag4Br16 | 31.454 | 5 | −358.97659 |  | 0.0110 |
| VASP | r2scan+rvv10 (spin) | 500 | Fe2Ag2Br8 | 31.454 | 6 | −179.46428 |  | 0.0121 |
| VASP | r2scan+rvv10 (spin) | 600 | Fe2Ag2Br8 | 31.454 | 12 | −179.66519 | −0.108 | 0.0111 |
| VASP | r2scan+rvv10 (spin) | 500 | Ba4Mg2Br12 | 33.030 | 6 | −315.06217 |  | 0.0301 |
| VASP | r2scan+rvv10 | 600 | Ba4Mg2Br12 | 31.975 | 5 | −315.12002 | 0.023 | 0.0056 |
| VASP | r2scan+rvv10 | 600 | Ba4Mg2Br12 | 31.975 | 14 | −315.12124 | 0.034 | 0.0056 |
| VASP | r2scan+rvv10 (spin) | 500 | Ba4Zn4Br16 | 33.444 | 5 | −395.18723 |  | 0.0724 |
| VASP | r2scan+rvv10 | 600 | Ba4Zn4Br16 | 32.466 | 5 | −395.26262 | 0.011 | 0.0147 |
| VASP | r2scan+rvv10 | 600 | Ba4Zn4Br16 | 32.466 | 12 | −395.26318 | 0.044 | 0.0153 |
| VASP | r2scan+rvv10 (spin) | 500 | Ba2Ag1 | 43.592 | 12 | −73.91393 |  | 0.0751 |
| VASP | r2scan+rvv10 | 600 | Ba2Ag1 | 42.055 | 12 | −73.94419 | −0.009 | 0.0013 |
| VASP | r2scan+rvv10 (spin) | 500 | Ba2Ag1 | 42.055 | 30 | −73.92829 |  | 0.0236 |
| VASP | r2scan+rvv10 | 500 | Ba2Ag1 | 42.055 | 30 | −73.92829 |  | 0.0234 |
| VASP | r2scan+rvv10 | 600 | Ba2Ag1 | 42.055 | 100 | −73.94485 | 0.162 | 0.0175 |
| VASP | r2scan+rvv10 (spin) | 500 | Ba4Mg8 | 34.560 | 6 | −142.82924 |  | 0.0403 |
| VASP | r2scan+rvv10 (spin) | 600 | Ba4Mg8 | 33.324 | 8 | −142.72686 | 0.016 | 0.0040 |
| VASP | r2scan+rvv10 (spin) | 600 | Ba4Mg8 | 33.323 | 8 | −142.72686 | 0.017 | 0.0039 |
| VASP | r2scan+rvv10 | 600 | Ba4Mg8 | 33.324 | 21 | −142.84449 | 0.033 | 0.0430 |
| VASP | r2scan+rvv10 | 600 | Ba4Mg8 | 33.412 | 21 | −142.86534 | −0.021 | 0.0038 |
| VASP | r2scan+rvv10 (spin) | 500 | Ba2Zn1 | 42.892 | 12 | −63.62391 |  | 0.0739 |
| VASP | r2scan+rvv10 (spin) | 600 | Ba2Zn1 | 42.448 | 12 | −63.60704 | 0.010 | 0.0031 |
| VASP | r2scan+rvv10 | 500 | Ba2Zn1 | 42.448 | 30 | −63.62953 |  | 0.0002 |
| VASP | r2scan+rvv10 (spin) | 500 | Ba2Zn1 | 42.448 | 30 | −63.62986 |  | 0.0008 |
| VASP | r2scan+rvv10 (spin) | 600 | Ba2Zn1 | 42.448 | 100 | −63.63274 | 0.019 | 0.0101 |
| VASP | r2scan+rvv10 (spin) | 600 | Ba2Zn1 | 42.448 | 100 | −63.63273 | 0.021 | 0.0100 |
| VASP | r2scan+rvv10 (spin) | 500 | Ba4Mg2 | 49.742 | 9 | −117.70630 |  | 0.0362 |
| VASP | r2scan+rvv10 (spin) | 600 | Ba4Mg2 | 46.777 | 13 | −117.73003 | 0.006 | 0.0021 |
| VASP | r2scan+rvv10 (spin) | 600 | Ba4Mg2 | 49.477 | 13 | −117.74034 | 0.001 | 0.0024 |
| VASP | r2scan+rvv10 | 500 | Ba4Mg2 | 49.477 | 30 | −117.69426 |  | 0.0065 |
| VASP | r2scan+rvv10 (spin) | 500 | Ba4Mg2 | 49.477 | 30 | −117.69832 |  | 0.0201 |
| VASP | r2scan+rvv10 (spin) | 600 | Ba4Mg2 | 49.477 | 50 | −117.70365 | −0.043 | 0.0176 |
| VASP | r2scan+rvv10 (spin) | 500 | Ba10Mg2Ag4 | 42.567 | 4 | −358.62140 |  | 0.1308 |
| VASP | r2scan+rvv10 (spin) | 600 | Ba10Mg2Ag4 | 43.179 | 5 | −358.84912 | 0.015 | 0.0255 |
| VASP | r2scan+rvv10 | 500 | Ba10Mg2Ag4 | 43.179 | 8 | −358.61629 |  | 0.0409 |
| VASP | r2scan+rvv10 (spin) | 500 | Ba10Mg2Ag4 | 43.179 | 8 | −358.71765 |  | 0.0195 |
| VASP | r2scan+rvv10 (spin) | 500 | Ba10Mg2Ag4 | 43.179 | 8 | −358.61628 |  | 0.0413 |
| VASP | r2scan+rvv10 (spin) | 500 | Ba20Mg4Ag8 | 43.179 | 6 | −717.33736 |  | 0.0131 |
| VASP | r2scan+rvv10 (spin) | 600 | Ba10Mg2Ag4 | 43.179 | 12 | −358.81309 | 0.008 | 0.0047 |
| VASP | r2scan+rvv10 (spin) | 500 | Ba4Mg2Ag2 | 35.151 | 8 | −155.98963 |  | 0.1712 |
| VASP | r2scan+rvv10 (spin) | 600 | Ba4Mg2Ag2 | 35.851 | 12 | −156.00832 | −0.009 | 0.0146 |
| VASP | r2scan+rvv10 (spin) | 600 | Ba4Mg2Ag2 | 35.861 | 12 | −156.00832 | −0.016 | 0.0134 |
| VASP | r2scan+rvv10 | 600 | Ba4Mg2Ag2 | 35.851 | 36 | −155.96205 | −0.123 | 0.0639 |
| VASP | r2scan+rvv10 (spin) | 500 | Ba4Ag4 | 35.284 | 10 | −186.35500 |  | 0.0308 |
| VASP | r2scan+rvv10 | 600 | Ba4Ag4 | 34.987 | 12 | −186.43316 | 0.005 | 0.0053 |
| VASP | r2scan+rvv10 (spin) | 500 | Ba4Ag4 | 34.987 | 24 | −186.31216 |  | 0.0254 |
| VASP | r2scan+rvv10 | 500 | Ba4Ag4 | 34.987 | 24 | −186.31216 |  | 0.0251 |
| VASP | r2scan+rvv10 | 600 | Ba4Ag4 | 34.987 | 40 | −186.39747 | 0.088 | 0.0172 |
| VASP | r2scan+rvv10 (spin) | 500 | Ba12Mg2Ag4 | 45.248 | 5 | −413.32479 |  | 0.1851 |
| VASP | r2scan+rvv10 (spin) | 600 | Ba12Mg2Ag4 | 44.882 | 6 | −413.48965 | −0.021 | 0.0158 |
| VASP | r2scan+rvv10 | 500 | Ba12Mg2Ag4 | 44.882 | 11 | −413.21214 |  | 0.0753 |
| VASP | r2scan+rvv10 (spin) | 500 | Ba12Mg2Ag4 | 44.882 | 11 | −413.40299 |  | 0.0192 |
| VASP | r2scan+rvv10 (spin) | 500 | Ba24Mg4Ag8 | 44.882 | 9 | −826.59725 |  | 0.0839 |
| VASP | r2scan+rvv10 (spin) | 600 | Ba12Mg2Ag4 | 44.882 | 17 | −413.49435 | −0.044 | 0.0245 |
